# A comparison of methods: LiSn2Pd2Cl9 (part 1 of 2)

The nominal charges in LiSn2Pd2Cl9 are Li +1, Sn +2, Pd +2 and Cl -1.

VASP's OUTCAR for polymorph S1, relaxed in r2SCAN+D3(BJ)
  FREE ENERGIE OF THE ION-ELECTRON SYSTEM (eV)
  ---------------------------------------------------
  free  energy   TOTEN  =      -167.37552776 eV
  energy  without entropy=     -167.37552776  energy(sigma->0) =     -167.37552776
 Edisp (eV)   -1.43924
  in kB      -1.52296    -1.57393    -1.65742    -0.02915     0.01361     0.06581
  external pressure =       -1.58 kB  Pullay stress =        0.00 kB
 VOLUME and BASIS-vectors are now :
 -----------------------------------------------------------------------------
  energy-cutoff  :      600.00
  volume of cell :      372.17
      direct lattice vectors                 reciprocal lattice vectors
     6.321072886  0.001710703  0.015642598     0.158330563 -0.047872604 -0.047123434
     1.923418755  6.353357662  0.008153027    -0.000001851  0.157418782 -0.016467795
     3.054184282  0.970406255  9.275954821    -0.000267001 -0.000057632  0.107899555
  length of vectors
     6.321092473  6.638129236  9.813922140     0.171991196  0.158277797  0.107899901

VASP's OUTCAR for polymorph S1, relaxed in r2SCAN+D4
  FREE ENERGIE OF THE ION-ELECTRON SYSTEM (eV)
  ---------------------------------------------------
  free  energy   TOTEN  =      -167.08663584 eV
  energy  without entropy=     -167.08663584  energy(sigma->0) =     -167.08663584
  Edisp (eV):   -1.12595
  in kB      -1.43868    -1.44414    -1.58274    -0.02448    -0.03530     0.01006
  external pressure =       -1.49 kB  Pullay stress =        0.00 kB
 VOLUME and BASIS-vectors are now :
 -----------------------------------------------------------------------------
  energy-cutoff  :      600.00
  volume of cell :      379.43
      direct lattice vectors                 reciprocal lattice vectors
     6.365909985 -0.005113544  0.043771897     0.157375874 -0.047476021 -0.047597149
     1.930197499  6.390646795  0.007648307     0.000236674  0.156426524 -0.016146198
     3.115919384  0.959876504  9.345085333    -0.000737334  0.000094351  0.107244276
  length of vectors
     6.366062524  6.675783650  9.897521730     0.171133360  0.157257792  0.107246852

VASP's OUTCAR for polymorph S1, relaxed in r2SCAN+rVV10
  FREE ENERGIE OF THE ION-ELECTRON SYSTEM (eV)
  ---------------------------------------------------
  free  energy   TOTEN  =      -161.87565960 eV
  energy  without entropy=     -161.87565960  energy(sigma->0) =     -161.87565960
  in kB      -1.39174    -1.45384    -1.49794    -0.02591    -0.01554     0.04632
  external pressure =       -1.45 kB  Pullay stress =        0.00 kB
 VOLUME and BASIS-vectors are now :
 -----------------------------------------------------------------------------
  energy-cutoff  :      600.00
  volume of cell :      368.26
      direct lattice vectors                 reciprocal lattice vectors
     6.298864872  0.022435936 -0.045466385     0.158580748 -0.047451588 -0.048077609
     1.892467581  6.331838787 -0.007214964    -0.000680579  0.158116888 -0.016261976
     3.083656737  0.961737417  9.222019088     0.000781302 -0.000110241  0.108186368
  length of vectors
     6.299068918  6.608605604  9.771361921     0.172368685  0.158952399  0.108189246

VASP's OUTCAR for polymorph S3, relaxed in r2SCAN+D3(BJ)
  FREE ENERGIE OF THE ION-ELECTRON SYSTEM (eV)
  ---------------------------------------------------
  free  energy   TOTEN  =      -334.66852500 eV
  energy  without entropy=     -334.66852500  energy(sigma->0) =     -334.66852500
 Edisp (eV)   -2.83227
  in kB      -1.28840    -1.64966    -1.08473    -0.15746    -0.11977    -0.05038
  external pressure =       -1.34 kB  Pullay stress =        0.00 kB
 VOLUME and BASIS-vectors are now :
 -----------------------------------------------------------------------------
  energy-cutoff  :      600.00
  volume of cell :      754.05
      direct lattice vectors                 reciprocal lattice vectors
     6.428799827  0.012740417  0.005952286     0.155630860 -0.040868481  0.000174049
     1.663947518  6.336458778 -0.000794856    -0.000304893  0.157895834 -0.008662186
     0.246219413  1.016498876 18.520251062    -0.000050032  0.000019911  0.053994521
  length of vectors
     6.428815207  6.551292378 18.549759927     0.160907513  0.158133553  0.053994548

VASP's OUTCAR for polymorph S3, relaxed in r2SCAN+D4
  FREE ENERGIE OF THE ION-ELECTRON SYSTEM (eV)
  ---------------------------------------------------
  free  energy   TOTEN  =      -334.07336907 eV
  energy  without entropy=     -334.07336907  energy(sigma->0) =     -334.07336907
  Edisp (eV):   -2.18424
  in kB      -1.60732    -2.14557    -1.64201    -0.23710     0.03156    -0.10370
  external pressure =       -1.80 kB  Pullay stress =        0.00 kB
 VOLUME and BASIS-vectors are now :
 -----------------------------------------------------------------------------
  energy-cutoff  :      600.00
  volume of cell :      771.74
      direct lattice vectors                 reciprocal lattice vectors
     6.497999336  0.029805025  0.028484070     0.154082871 -0.040961653 -0.000334503
     1.698512568  6.389110507  0.009459430    -0.000680541  0.156710150 -0.008727589
     0.316348252  1.037987854 18.613152223    -0.000235450 -0.000016958  0.053730398
  length of vectors
     6.498130120  6.611033769 18.644756117     0.159434940  0.156954468  0.053730917

VASP's OUTCAR for polymorph S3, relaxed in r2SCAN+rVV10
  FREE ENERGIE OF THE ION-ELECTRON SYSTEM (eV)
  ---------------------------------------------------
  free  energy   TOTEN  =      -323.67314496 eV
  energy  without entropy=     -323.67314496  energy(sigma->0) =     -323.67314496
  in kB      -1.23258    -1.35333    -0.76628    -0.11649    -0.22531    -0.01161
  external pressure =       -1.12 kB  Pullay stress =        0.00 kB
 VOLUME and BASIS-vectors are now :
 -----------------------------------------------------------------------------
  energy-cutoff  :      600.00
  volume of cell :      744.36
      direct lattice vectors                 reciprocal lattice vectors
     6.401762346 -0.019320665 -0.016564632     0.156082784 -0.041253078  0.000116340
     1.663402331  6.293460812 -0.033001709     0.000454524  0.158725276 -0.009473346
     0.277155086  1.100674313 18.455020972     0.000140908  0.000246809  0.054168960
  length of vectors
     6.401812932  6.509657857 18.489891778     0.161442452  0.159008378  0.054169705

VASP's OUTCAR for polymorph S2, relaxed in r2SCAN+D3(BJ)
  FREE ENERGIE OF THE ION-ELECTRON SYSTEM (eV)
  ---------------------------------------------------
  free  energy   TOTEN  =      -669.30880674 eV
  energy  without entropy=     -669.30880674  energy(sigma->0) =     -669.30880674
 Edisp (eV)   -5.74858
  in kB      -1.18361    -1.27359    -1.50372     0.05240    -0.06868    -0.06774
  external pressure =       -1.32 kB  Pullay stress =        0.00 kB
 VOLUME and BASIS-vectors are now :
 -----------------------------------------------------------------------------
  energy-cutoff  :      600.00
  volume of cell :     1492.15
      direct lattice vectors                 reciprocal lattice vectors
     9.780618092  0.009213822  0.014723030     0.102289545 -0.033317687 -0.010051512
     3.883824860 11.918453146  0.017846183    -0.000047643  0.083950306 -0.020887132
     2.297523766  3.188749730 12.811096397    -0.000117489 -0.000078655  0.078097980
  length of vectors
     9.780633513 12.535307711 13.400407874     0.108047453  0.086509702  0.078098108

VASP's OUTCAR for polymorph S2, relaxed in r2SCAN+D4
  FREE ENERGIE OF THE ION-ELECTRON SYSTEM (eV)
  ---------------------------------------------------
  free  energy   TOTEN  =      -668.15420229 eV
  energy  without entropy=     -668.15420229  energy(sigma->0) =     -668.15420229
  Edisp (eV):   -4.50368
  in kB      -1.22602    -1.28058    -1.52922     0.09348    -0.06130    -0.10614
  external pressure =       -1.35 kB  Pullay stress =        0.00 kB
 VOLUME and BASIS-vectors are now :
 -----------------------------------------------------------------------------
  energy-cutoff  :      600.00
  volume of cell :     1519.01
      direct lattice vectors                 reciprocal lattice vectors
     9.844199168  0.031944846 -0.004058808     0.101686977 -0.033392171 -0.009819415
     3.936740828 11.987975512  0.001094165    -0.000279526  0.083510603 -0.020691030
     2.295134814  3.200173817 12.885143346     0.000032055 -0.000017610  0.077607424
  length of vectors
     9.844251836 12.617824156 13.473517556     0.107478832  0.086036142  0.077607433

VASP's OUTCAR for polymorph S2, relaxed in r2SCAN+rVV10
  FREE ENERGIE OF THE ION-ELECTRON SYSTEM (eV)
  ---------------------------------------------------
  free  energy   TOTEN  =      -647.29920518 eV
  energy  without entropy=     -647.29920518  energy(sigma->0) =     -647.29920518
  in kB      -1.79054    -1.76270    -2.09229    -0.04920    -0.07833    -0.05182
  external pressure =       -1.88 kB  Pullay stress =        0.00 kB
 VOLUME and BASIS-vectors are now :
 -----------------------------------------------------------------------------
  energy-cutoff  :      600.00
  volume of cell :     1480.30
      direct lattice vectors                 reciprocal lattice vectors
     9.751139673 -0.054279251  0.011494479     0.102375545 -0.033820409 -0.009916796
     3.927122739 11.878980920  0.029176937     0.000492384  0.084070388 -0.020707763
     2.270865684  3.130969127 12.765257502    -0.000093309 -0.000161702  0.078393889
  length of vectors
     9.751297518 12.511328147 13.338350637     0.108272412  0.086584549  0.078394111

VASP's OUTCAR for polymorph S4, relaxed in r2SCAN+D3(BJ)
  FREE ENERGIE OF THE ION-ELECTRON SYSTEM (eV)
  ---------------------------------------------------
  free  energy   TOTEN  =      -501.95784695 eV
  energy  without entropy=     -501.95784695  energy(sigma->0) =     -501.95784695
 Edisp (eV)   -4.30638
  in kB      -0.95192    -1.29148    -0.93384    -0.13966    -0.03249     0.05031
  external pressure =       -1.06 kB  Pullay stress =        0.00 kB
 VOLUME and BASIS-vectors are now :
 -----------------------------------------------------------------------------
  energy-cutoff  :      600.00
  volume of cell :     1118.52
      direct lattice vectors                 reciprocal lattice vectors
     6.378574403 -0.000000000  0.000000000     0.156774843 -0.049599909 -0.011941384
     2.010628460  6.355172140  0.000000000     0.000000000  0.157352150 -0.014503303
     2.906333041  2.543246876 27.592704989    -0.000000000 -0.000000000  0.036241463
  length of vectors
     6.378574403  6.665646235 27.861662639     0.164866913  0.158019128  0.036241463

VASP's OUTCAR for polymorph S4, relaxed in r2SCAN+D4
  FREE ENERGIE OF THE ION-ELECTRON SYSTEM (eV)
  ---------------------------------------------------
  free  energy   TOTEN  =      -501.09265458 eV
  energy  without entropy=     -501.09265458  energy(sigma->0) =     -501.09265458
  Edisp (eV):   -3.35139
  in kB      -1.61177    -1.96158    -1.62859    -0.16479     0.03194     0.02788
  external pressure =       -1.73 kB  Pullay stress =        0.00 kB
 VOLUME and BASIS-vectors are now :
 -----------------------------------------------------------------------------
  energy-cutoff  :      600.00
  volume of cell :     1145.77
      direct lattice vectors                 reciprocal lattice vectors
     6.434965033  0.008697347  0.002763795     0.155472592 -0.048993048 -0.012512340
     2.020450115  6.411909581 -0.001149014    -0.000205014  0.156021935 -0.013646733
     3.002830301  2.433913296 27.781612802    -0.000015475  0.000011327  0.035995711
  length of vectors
     6.434971504  6.722708119 28.049223405     0.163488850  0.156617750  0.035995716

VASP's OUTCAR for polymorph S4, relaxed in r2SCAN+rVV10
  FREE ENERGIE OF THE ION-ELECTRON SYSTEM (eV)
  ---------------------------------------------------
  free  energy   TOTEN  =      -485.45844090 eV
  energy  without entropy=     -485.45844090  energy(sigma->0) =     -485.45844090
  in kB      -1.74355    -2.16812    -1.68556    -0.12382     0.02854    -0.02525
  external pressure =       -1.87 kB  Pullay stress =        0.00 kB
 VOLUME and BASIS-vectors are now :
 -----------------------------------------------------------------------------
  energy-cutoff  :      600.00
  volume of cell :     1109.85
      direct lattice vectors                 reciprocal lattice vectors
     6.357122374  0.015411274 -0.041143283     0.157341684 -0.048552618 -0.012345165
     1.956908443  6.338483180  0.012419037    -0.000472570  0.157939501 -0.013857294
     2.910689855  2.426314350 27.554830102     0.000235147 -0.000143680  0.036279090
  length of vectors
     6.357274192  6.633702881 27.814165073     0.165124696  0.158546945  0.036280137

VASP's OUTCAR for polymorph S7, relaxed in r2SCAN+D3(BJ)
  FREE ENERGIE OF THE ION-ELECTRON SYSTEM (eV)
  ---------------------------------------------------
  free  energy   TOTEN  =      -334.61724194 eV
  energy  without entropy=     -334.61724194  energy(sigma->0) =     -334.61724194
 Edisp (eV)   -2.85433
  in kB      -1.67716    -2.00364    -1.65052     0.06033    -0.02138     0.04399
  external pressure =       -1.78 kB  Pullay stress =        0.00 kB
 VOLUME and BASIS-vectors are now :
 -----------------------------------------------------------------------------
  energy-cutoff  :      600.00
  volume of cell :      751.44
      direct lattice vectors                 reciprocal lattice vectors
     6.283921514 -0.003708851  0.013658051     0.159149621  0.044944028  0.006074393
    -1.820724053  6.448668008 -0.010136892     0.000065327  0.155108191  0.012063373
    -0.300585504 -1.442381286 18.547448184    -0.000117160  0.000051676  0.053917893
  length of vectors
     6.283937451  6.700780396 18.605876748     0.165485545  0.155576605  0.053918045

VASP's OUTCAR for polymorph S7, relaxed in r2SCAN+D4
  FREE ENERGIE OF THE ION-ELECTRON SYSTEM (eV)
  ---------------------------------------------------
  free  energy   TOTEN  =      -334.04687140 eV
  energy  without entropy=     -334.04687140  energy(sigma->0) =     -334.04687140
  Edisp (eV):   -2.25215
  in kB      -1.52926    -1.75124    -1.34588     0.03572    -0.01880    -0.02054
  external pressure =       -1.54 kB  Pullay stress =        0.00 kB
 VOLUME and BASIS-vectors are now :
 -----------------------------------------------------------------------------
  energy-cutoff  :      600.00
  volume of cell :      761.11
      direct lattice vectors                 reciprocal lattice vectors
     6.312862646  0.000951741  0.025683727     0.158376701  0.044618302  0.005730269
    -1.824316483  6.476929460 -0.010534710    -0.000071879  0.154393332  0.011945960
    -0.267686619 -1.440299292 18.613268768    -0.000218579  0.000025816  0.053723969
  length of vectors
     6.312914964  6.728956594 18.670829987     0.164641454  0.154854809  0.053724420

VASP's OUTCAR for polymorph S7, relaxed in r2SCAN+rVV10
  FREE ENERGIE OF THE ION-ELECTRON SYSTEM (eV)
  ---------------------------------------------------
  free  energy   TOTEN  =      -323.60789894 eV
  energy  without entropy=     -323.60789894  energy(sigma->0) =     -323.60789894
  in kB      -1.21476    -1.62847    -1.11747     0.06406     0.00802    -0.01859
  external pressure =       -1.32 kB  Pullay stress =        0.00 kB
 VOLUME and BASIS-vectors are now :
 -----------------------------------------------------------------------------
  energy-cutoff  :      600.00
  volume of cell :      741.10
      direct lattice vectors                 reciprocal lattice vectors
     6.255590889 -0.013104715 -0.034340322     0.159980654  0.044784523  0.005434861
    -1.795372169  6.413786658 -0.002495541     0.000390834  0.156028073  0.011653748
    -0.241659604 -1.380109202 18.485918473     0.000297240  0.000104257  0.054106899
  length of vectors
     6.255698871  6.660332330 18.538939628     0.166219737  0.156463166  0.054107816

VASP's OUTCAR for polymorph S6, relaxed in r2SCAN+D3(BJ)
  FREE ENERGIE OF THE ION-ELECTRON SYSTEM (eV)
  ---------------------------------------------------
  free  energy   TOTEN  =      -501.94918976 eV
  energy  without entropy=     -501.94918976  energy(sigma->0) =     -501.94918976
 Edisp (eV)   -4.27861
  in kB      -1.53247    -1.83519    -1.47203    -0.11592    -0.02966     0.07583
  external pressure =       -1.61 kB  Pullay stress =        0.00 kB
 VOLUME and BASIS-vectors are now :
 -----------------------------------------------------------------------------
  energy-cutoff  :      600.00
  volume of cell :     1125.89
      direct lattice vectors                 reciprocal lattice vectors
     6.358827727  0.009101710  0.006694638     0.157343951 -0.047982639 -0.012899105
     1.938072317  6.353142146  0.008018292    -0.000211900  0.157483270 -0.012836031
     2.980573563  2.277009634 27.887072681    -0.000037711 -0.000033762  0.035865696
  length of vectors
     6.358837765  6.642183657 28.138184276     0.165002544  0.158005661  0.035865732

VASP's OUTCAR for polymorph S6, relaxed in r2SCAN+D4
  FREE ENERGIE OF THE ION-ELECTRON SYSTEM (eV)
  ---------------------------------------------------
  free  energy   TOTEN  =      -501.08914386 eV
  energy  without entropy=     -501.08914386  energy(sigma->0) =     -501.08914386
  Edisp (eV):   -3.32813
  in kB      -1.55175    -1.97322    -1.69723    -0.10235    -0.07417     0.12133
  external pressure =       -1.74 kB  Pullay stress =        0.00 kB
 VOLUME and BASIS-vectors are now :
 -----------------------------------------------------------------------------
  energy-cutoff  :      600.00
  volume of cell :     1154.62
      direct lattice vectors                 reciprocal lattice vectors
     6.434193647  0.007805590  0.036100068     0.155553262 -0.047598217 -0.013525766
     1.959641111  6.399049262  0.018130849    -0.000117939  0.156345556 -0.012784726
     3.144280884  2.298035929 28.073881283    -0.000199949 -0.000039766  0.035645947
  length of vectors
     6.434299654  6.692410139 28.342728903     0.163234047  0.156867447  0.035646530

VASP's OUTCAR for polymorph S6, relaxed in r2SCAN+rVV10
  FREE ENERGIE OF THE ION-ELECTRON SYSTEM (eV)
  ---------------------------------------------------
  free  energy   TOTEN  =      -485.44755108 eV
  energy  without entropy=     -485.44755108  energy(sigma->0) =     -485.44755108
  in kB      -1.87103    -2.21077    -1.85020     0.16312    -0.01593    -0.12070
  external pressure =       -1.98 kB  Pullay stress =        0.00 kB
 VOLUME and BASIS-vectors are now :
 -----------------------------------------------------------------------------
  energy-cutoff  :      600.00
  volume of cell :     1114.16
      direct lattice vectors                 reciprocal lattice vectors
     6.332597425 -0.004844921 -0.044836400     0.158105297  0.047882896  0.021973326
    -1.916228231  6.323295739  0.008561192     0.000210131  0.158192019  0.012584564
    -3.201462751 -2.211693848 27.855160370     0.000254426  0.000028454  0.035931492
  length of vectors
     6.332758003  6.607274243 28.125627329     0.166651984  0.158691935  0.035932404

VASP's OUTCAR for polymorph S10, relaxed in r2SCAN+D3(BJ)
  FREE ENERGIE OF THE ION-ELECTRON SYSTEM (eV)
  ---------------------------------------------------
  free  energy   TOTEN  =      -334.58903964 eV
  energy  without entropy=     -334.58903964  energy(sigma->0) =     -334.58903964
 Edisp (eV)   -2.82256
  in kB      -0.85754    -0.82004    -0.61607    -0.17471    -0.02759    -0.04557
  external pressure =       -0.76 kB  Pullay stress =        0.00 kB
 VOLUME and BASIS-vectors are now :
 -----------------------------------------------------------------------------
  energy-cutoff  :      600.00
  volume of cell :      757.98
      direct lattice vectors                 reciprocal lattice vectors
     6.685337207  0.023030230  0.043978654     0.149873673 -0.021210695 -0.033369657
     1.350487274  9.637553424 -0.060435715    -0.000148784  0.103583299 -0.031626152
     3.128432796  3.596513664 11.764734679    -0.000561019  0.000611399  0.084962069
  length of vectors
     6.685521527  9.731901374 12.693737999     0.155001759  0.108303904  0.084966121

VASP's OUTCAR for polymorph S10, relaxed in r2SCAN+D4
  FREE ENERGIE OF THE ION-ELECTRON SYSTEM (eV)
  ---------------------------------------------------
  free  energy   TOTEN  =      -334.02669792 eV
  energy  without entropy=     -334.02669792  energy(sigma->0) =     -334.02669792
  Edisp (eV):   -2.20457
  in kB      -1.37124    -1.15753    -1.18760    -0.03146    -0.02441    -0.05367
  external pressure =       -1.24 kB  Pullay stress =        0.00 kB
 VOLUME and BASIS-vectors are now :
 -----------------------------------------------------------------------------
  energy-cutoff  :      600.00
  volume of cell :      774.64
      direct lattice vectors                 reciprocal lattice vectors
     6.733632389  0.005934196 -0.001391279     0.148519707 -0.020446925 -0.031786925
     1.335433183  9.665406743  0.022345704    -0.000097921  0.103549867 -0.032257463
     3.060692657  3.713627170 11.911844783     0.000017530 -0.000196640  0.084006853
  length of vectors
     6.733635148  9.757252105 12.847214190     0.153253348  0.108457957  0.084007085

VASP's OUTCAR for polymorph S10, relaxed in r2SCAN+rVV10
  FREE ENERGIE OF THE ION-ELECTRON SYSTEM (eV)
  ---------------------------------------------------
  free  energy   TOTEN  =      -323.57089016 eV
  energy  without entropy=     -323.57089016  energy(sigma->0) =     -323.57089016
  in kB      -2.26079    -1.65096    -1.85606    -0.04339    -0.15996    -0.06396
  external pressure =       -1.92 kB  Pullay stress =        0.00 kB
 VOLUME and BASIS-vectors are now :
 -----------------------------------------------------------------------------
  energy-cutoff  :      600.00
  volume of cell :      757.12
      direct lattice vectors                 reciprocal lattice vectors
     6.676088875  0.007088829  0.017041031     0.149890790 -0.020535440 -0.031609679
     1.305496594  9.596398318 -0.043794948    -0.000026883  0.104059932 -0.032755716
     2.999689056  3.717953988 11.808912838    -0.000216402  0.000415554  0.084605936
  length of vectors
     6.676114387  9.684890296 12.738592493     0.154557837  0.109093571  0.084607234

VASP's OUTCAR for polymorph S5, relaxed in r2SCAN+D3(BJ)
  FREE ENERGIE OF THE ION-ELECTRON SYSTEM (eV)
  ---------------------------------------------------
  free  energy   TOTEN  =      -501.92026460 eV
  energy  without entropy=     -501.92026460  energy(sigma->0) =     -501.92026460
 Edisp (eV)   -4.23791
  in kB      -1.49919    -1.89700    -1.39088     0.06137     0.07178     0.01168
  external pressure =       -1.60 kB  Pullay stress =        0.00 kB
 VOLUME and BASIS-vectors are now :
 -----------------------------------------------------------------------------
  energy-cutoff  :      600.00
  volume of cell :     1135.87
      direct lattice vectors                 reciprocal lattice vectors
     6.272282441  0.000000000 -0.000000000     0.159431596  0.041720014  0.020295603
    -1.675847891  6.404194982 -0.000000000    -0.000000000  0.156147651  0.013372868
    -2.965983138 -2.421744979 28.277388477     0.000000000  0.000000000  0.035363945
  length of vectors
     6.272282441  6.619832288 28.535462214     0.166044888  0.156719247  0.035363945

VASP's OUTCAR for polymorph S5, relaxed in r2SCAN+D4
  FREE ENERGIE OF THE ION-ELECTRON SYSTEM (eV)
  ---------------------------------------------------
  free  energy   TOTEN  =      -501.06814682 eV
  energy  without entropy=     -501.06814682  energy(sigma->0) =     -501.06814682
  Edisp (eV):   -3.32773
  in kB      -1.35824    -1.74399    -1.28607     0.06161     0.07493     0.03228
  external pressure =       -1.46 kB  Pullay stress =        0.00 kB
 VOLUME and BASIS-vectors are now :
 -----------------------------------------------------------------------------
  energy-cutoff  :      600.00
  volume of cell :     1153.93
      direct lattice vectors                 reciprocal lattice vectors
     6.312084560 -0.000000000 -0.000000000     0.158426268  0.041224673  0.019643716
    -1.675555542  6.439153886  0.000000000     0.000000000  0.155299907  0.012928543
    -2.905230613 -2.363495229 28.390715319     0.000000000 -0.000000000  0.035222783
  length of vectors
     6.312084560  6.653584684 28.636675627     0.164876413  0.155837121  0.035222783

VASP's OUTCAR for polymorph S5, relaxed in r2SCAN+rVV10
  FREE ENERGIE OF THE ION-ELECTRON SYSTEM (eV)
  ---------------------------------------------------
  free  energy   TOTEN  =      -485.42033391 eV
  energy  without entropy=     -485.42033391  energy(sigma->0) =     -485.42033391
  in kB      -2.01713    -2.32714    -1.79015     0.06430     0.02987     0.01284
  external pressure =       -2.04 kB  Pullay stress =        0.00 kB
 VOLUME and BASIS-vectors are now :
 -----------------------------------------------------------------------------
  energy-cutoff  :      600.00
  volume of cell :     1128.76
      direct lattice vectors                 reciprocal lattice vectors
     6.265006422 -0.004604334 -0.019743011     0.159709846  0.041456839  0.019871833
    -1.658159795  6.386002889  0.004073554     0.000157119  0.156624768  0.013331224
    -2.889356810 -2.399760270 28.228155965     0.000111680  0.000006393  0.035437597
  length of vectors
     6.265039222  6.597768062 28.476938412     0.166195049  0.157191171  0.035437774

VASP's OUTCAR for polymorph S8, relaxed in r2SCAN+D3(BJ)
  FREE ENERGIE OF THE ION-ELECTRON SYSTEM (eV)
  ---------------------------------------------------
  free  energy   TOTEN  =      -334.60503516 eV
  energy  without entropy=     -334.60503516  energy(sigma->0) =     -334.60503516
 Edisp (eV)   -2.85847
  in kB      -1.31261    -1.37376    -1.43327    -0.07885    -0.01557     0.03120
  external pressure =       -1.37 kB  Pullay stress =        0.00 kB
 VOLUME and BASIS-vectors are now :
 -----------------------------------------------------------------------------
  energy-cutoff  :      600.00
  volume of cell :      750.68
      direct lattice vectors                 reciprocal lattice vectors
     6.276204852 -0.009806294  0.006102604     0.159378272  0.051768952  0.035555082
    -3.018525540  9.303646434 -0.015543211     0.000159664  0.107550938  0.008618293
    -2.535670122 -1.026851579 12.861445743    -0.000075430  0.000105413  0.077745302
  length of vectors
     6.276215480  9.781082507 13.149176162     0.171305638  0.107895805  0.077745410

VASP's OUTCAR for polymorph S8, relaxed in r2SCAN+D4
  FREE ENERGIE OF THE ION-ELECTRON SYSTEM (eV)
  ---------------------------------------------------
  free  energy   TOTEN  =      -334.03400438 eV
  energy  without entropy=     -334.03400438  energy(sigma->0) =     -334.03400438
  Edisp (eV):   -2.24583
  in kB      -1.29013    -1.24620    -1.41412    -0.11985     0.02455     0.01418
  external pressure =       -1.32 kB  Pullay stress =        0.00 kB
 VOLUME and BASIS-vectors are now :
 -----------------------------------------------------------------------------
  energy-cutoff  :      600.00
  volume of cell :      763.69
      direct lattice vectors                 reciprocal lattice vectors
     6.314123596 -0.018503477  0.004553021     0.158501220  0.051728277  0.035329658
    -3.049559228  9.350398816 -0.009090262     0.000307600  0.107055891  0.008495748
    -2.552840640 -1.020073167 12.946487732    -0.000055526  0.000056977  0.077234567
  length of vectors
     6.314152350  9.835133560 13.235145983     0.170430737  0.107392905  0.077234608

VASP's OUTCAR for polymorph S8, relaxed in r2SCAN+rVV10
  FREE ENERGIE OF THE ION-ELECTRON SYSTEM (eV)
  ---------------------------------------------------
  free  energy   TOTEN  =      -323.59375877 eV
  energy  without entropy=     -323.59375877  energy(sigma->0) =     -323.59375877
  in kB      -1.53252    -1.52237    -1.65702     0.00415    -0.04109     0.01129
  external pressure =       -1.57 kB  Pullay stress =        0.00 kB
 VOLUME and BASIS-vectors are now :
 -----------------------------------------------------------------------------
  energy-cutoff  :      600.00
  volume of cell :      743.00
      direct lattice vectors                 reciprocal lattice vectors
     6.258625202  0.028582908  0.016036402     0.159447613  0.052369952  0.036184090
    -3.037915284  9.258251540 -0.012874384    -0.000514223  0.107854775  0.008451230
    -2.570820074 -1.015043642 12.797583637    -0.000200318  0.000042878  0.078102911
  length of vectors
     6.258711015  9.743937428 13.092653528     0.171684133  0.108186599  0.078103180

VASP's OUTCAR for polymorph S111, relaxed in r2SCAN+D3(BJ)
  FREE ENERGIE OF THE ION-ELECTRON SYSTEM (eV)
  ---------------------------------------------------
  free  energy   TOTEN  =      -167.18927289 eV
  energy  without entropy=     -167.18927289  energy(sigma->0) =     -167.18927289
 Edisp (eV)   -1.57581
  in kB      -1.40727    -1.36477    -1.42764    -0.00000     0.00000     0.05774
  external pressure =       -1.40 kB  Pullay stress =        0.00 kB
 VOLUME and BASIS-vectors are now :
 -----------------------------------------------------------------------------
  energy-cutoff  :      600.00
  volume of cell :      341.43
      direct lattice vectors                 reciprocal lattice vectors
    -2.408734808 -0.000000000  6.691098051     0.000150778 -0.000000000  0.149506580
     4.971671040 -5.133699976 -0.005013936     0.100606333 -0.097395641  0.036217370
     4.971671040  5.133699976 -0.005013936     0.100606333  0.097395641  0.036217370
  length of vectors
     7.111455301  7.146496590  7.146496590     0.149506656  0.144634861  0.144634861

VASP's OUTCAR for polymorph S111, relaxed in r2SCAN+D4
  FREE ENERGIE OF THE ION-ELECTRON SYSTEM (eV)
  ---------------------------------------------------
  free  energy   TOTEN  =      -166.91587553 eV
  energy  without entropy=     -166.91587553  energy(sigma->0) =     -166.91587553
  Edisp (eV):   -1.28576
  in kB      -1.27430    -1.30574    -1.35780    -0.00000     0.00000     0.00480
  external pressure =       -1.31 kB  Pullay stress =        0.00 kB
 VOLUME and BASIS-vectors are now :
 -----------------------------------------------------------------------------
  energy-cutoff  :      600.00
  volume of cell :      346.83
      direct lattice vectors                 reciprocal lattice vectors
    -2.429412601 -0.000000000  6.747489155     0.000401671  0.000000000  0.148347897
     4.990911493 -5.154452226 -0.013513522     0.100279861 -0.097003518  0.036105454
     4.990911493  5.154452226 -0.013513522     0.100279861  0.097003518  0.036105454
  length of vectors
     7.171516958  7.174800198  7.174800198     0.148348440  0.144115707  0.144115707
